# Optical properties: Ra2HoIn2I13, polymorph S2

The nominal charges in Ra2HoIn2I13 are Ra +2, Ho +3, In +3 and I -1.

Optical properties of Ra2HoIn2I13 in polymorph S2
Structure: S2 (P1), 36 atoms
4f electrons kept in the core: Ho
Method: independent electrons in r²SCAN+rVV10, shifted by 0.55 eV to HSE06's gap
Left out: excitons, local fields (not in the ±; a field response has them), transitions that need a phonon, spin–orbit coupling in the spectrum, bands over 23 eV up


VASP, static dielectric tensor before the shift
     E(ev)        X           Y           Z          XY          YZ          ZX
    0.000000    4.273758    4.309902    4.404509   -0.045005    0.016966    0.027551

VASP, HSE06's levels at the band edges (eV)
 k-point     1 :       0.0000    0.0000    0.0000
  band No.  band energies     occupation
    145       0.6843      2.00000
    146       0.7135      2.00000
    147       3.7793      0.00000
    148       3.9709      0.00000

Direct transitions in r²SCAN+rVV10, with oscillator strengths f along x, y, z
lowest: 2.515 eV at Γ, (I p 97%) → (In s 48% and I p 38%), f = 0.2870, 0.0109, 0.0006

First and highest prominent peaks of the mean ε₂ below 13 eV
4.10 eV: 1.93, I p → In s 45% and I p → I p 38%
7.26 eV: 6.34, I p → Ra d 25% and I p → Ho d 16%

Highest prominent peak of the loss function below 24 eV
19.3 eV: 2.65

Colour of daylight after 10 µm (CIELAB)
after the shift: L* 100, a* 0, b* 0
with no shift: L* 98, a* -26, b* 108

Values (± is the change between k-meshes, and at least the last digit; the spectrum's two meshes share their count along a₃)
Gap in r²SCAN+rVV10 (eV): 2.51
Gap in HSE06 (eV): 3.07 ± 0.02
Least direct gap after the shift (eV): 3.07 ± 0.02
Gap in HSE06 with r²SCAN's spin–orbit change (eV): 2.86 ± 0.02
Mean electronic permittivity after the shift: 4.06 ± 0.01
Most that the missing bands could add to it, by the sum rule: 0.01
Mean permittivity with no shift: 4.33
Mean index at 589 nm: 2.112 ± 0.004
Birefringence at 589 nm without local fields: 0.046 ± 0.005
Abbe number: 13 ± 1
Energy at which absorption first reaches 1 per µm (eV): 3.14 ± 0.03
Absorption 0.5 eV above the least direct gap (1/µm): 11.2 ± 0.7
Exciton's radius in the hydrogen model (Å): 3.2 (under the model's least radius, 8; binding: no value)
Ideal solar efficiency of a 500 nm film (%): 3.2 ± 0.2
Solar limit of a perfect absorber with the same gap (%): 3.9 ± 0.3



Wall time and hardware
Rough PBE steps, only to start the orbitals (for the spectrum), in VASP at 600 eV, 36 atoms of S2 (P1), 4 k-points, 180 bands: 392 s on 16 CPU cores (AMD EPYC)
r²SCAN+rVV10, self-consistent (for the spectrum), in VASP at 600 eV, 36 atoms of S2 (P1), 4 k-points, 180 bands: 618 s on 16 CPU cores (AMD EPYC)
r²SCAN+rVV10, dielectric function at the held density (for the spectrum), in VASP at 600 eV, 36 atoms of S2 (P1), 8 k-points, 608 bands: 3400 s on 16 CPU cores (AMD EPYC)
r²SCAN+rVV10, dielectric function at the held density (for the spectrum), in VASP at 600 eV, 36 atoms of S2 (P1), 10 k-points, 608 bands: 4506 s on 16 CPU cores (AMD EPYC)
r²SCAN+rVV10, dipoles at single k-points at the held density (for the spectrum), in VASP at 600 eV, 36 atoms of S2 (P1), 1 k-point, 192 bands: 291 s on 16 CPU cores (AMD EPYC)
Rough PBE steps, only to start the orbitals (for HSE06's gap), in VASP at 500 eV, 36 atoms of S2 (P1), 4 k-points, 180 bands: 289 s on 16 CPU cores (AMD EPYC)
r²SCAN, self-consistent (for HSE06's gap), in VASP at 500 eV, 36 atoms of S2 (P1), 4 k-points, 180 bands: 390 s on 16 CPU cores (AMD EPYC)
r²SCAN, continued with the band edges' points (for HSE06's gap), in VASP at 500 eV, 36 atoms of S2 (P1), 4 k-points, 180 bands: 312 s on 16 CPU cores (AMD EPYC)
HSE06, self-consistent from converged r²SCAN orbitals (for HSE06's gap), in VASP at 500 eV, 36 atoms of S2 (P1), 4 k-points, 168 bands: 1698 s on 16 CPU cores (AMD EPYC)
Rough PBE steps, only to start the orbitals (for the error bar of HSE06's gap), in VASP at 500 eV, 36 atoms of S2 (P1), 1 k-point, 180 bands: 36 s on 16 CPU cores (AMD EPYC)
r²SCAN, self-consistent (for the error bar of HSE06's gap), in VASP at 500 eV, 36 atoms of S2 (P1), 1 k-point, 180 bands: 52 s on 16 CPU cores (AMD EPYC)
r²SCAN, continued with the band edges' points (for the error bar of HSE06's gap), in VASP at 500 eV, 36 atoms of S2 (P1), 1 k-point, 180 bands: 51 s on 16 CPU cores (AMD EPYC)
HSE06, self-consistent from converged r²SCAN orbitals (for the error bar of HSE06's gap), in VASP at 500 eV, 36 atoms of S2 (P1), 1 k-point, 176 bands: 116 s on 16 CPU cores (AMD EPYC)
Rough PBE steps, only to start the orbitals (for the spin–orbit change), in VASP at 500 eV, 36 atoms of S2 (P1), 4 k-points, 180 bands: 89 s on 16 CPU cores (AMD EPYC)
r²SCAN, self-consistent (for the spin–orbit change), in VASP at 500 eV, 36 atoms of S2 (P1), 4 k-points, 180 bands: 110 s on 16 CPU cores (AMD EPYC)
r²SCAN, continued with the band edges' points (for the spin–orbit change), in VASP at 500 eV, 36 atoms of S2 (P1), 4 k-points, 180 bands: 122 s on 16 CPU cores (AMD EPYC)
Rough PBE steps, only to start the orbitals of spinors (for the spin–orbit change), in VASP at 500 eV, 36 atoms of S2 (P1), 4 k-points, 360 bands: 714 s on 16 CPU cores (AMD EPYC)
r²SCAN with spin–orbit coupling, self-consistent (for the spin–orbit change), in VASP at 500 eV, 36 atoms of S2 (P1), 4 k-points, 360 bands: 1286 s on 16 CPU cores (AMD EPYC)
r²SCAN with spin–orbit coupling, continued with the band edges' points (for the spin–orbit change), in VASP at 500 eV, 36 atoms of S2 (P1), 4 k-points, 360 bands: 908 s on 16 CPU cores (AMD EPYC)

Further known sources of error: the limited number of empty bands.
